# The study of a defect in HSE06 for S1: Ba5Mg4Br18

Its self-consistent runs, the preliminary ones and those for corrections included. Energies and band edges depend on the cutoff and k-points, and different programs and functionals share no zero. A gap that is reported also takes in k-points off these meshes
| Program | Functional | Cutoff (eV) | Cell | Å³/atom | k-points | Energy (eV) | Band edges on its mesh (eV) | Pressure (GPa) | Largest force (eV/Å) |
| --- | --- | --- | --- | --- | --- | --- | --- | --- | --- |
| Our DFT code | r2scan+rvv10 | 500 | Ba5Mg4Br18 | 31.779 | 10 | −87819.69429 | 3.1291 7.9205 | 0.011 | 0.0300 |
| Our DFT code | r2scan+rvv10 | 500 | Ba5Mg4Br18 | 31.716 | 10 | −87819.69569 | 3.1560 7.9391 | 0.001 | 0.0049 |
| Our DFT code | r2scan+rvv10 | 500 | Ba5Mg4Br18 | 31.716 | 26 | −87819.69582 | 3.1560 7.9391 | 0.000 | 0.0049 |
| Our DFT code | r2scan (the frozen core as stored) | 500 | Ba5Mg4Br18 | 31.716 | 10 | −87857.26088 | 3.1639 8.0234 | 0.710 | 0.0259 |
| Our DFT code | r2scan (the frozen core as stored) | 500 | Ba5Mg4Br18 | 31.716 | 26 | −87857.26099 | 3.1638 8.0234 | 0.710 | 0.0258 |
| Our DFT code | r2scan (the frozen core as stored) | 500 | Ba5Mg4Br18 | 31.716 | 26 | −87857.26099 | 3.1638 8.0234 |  |  |
| Our DFT code | hse06 (the frozen core as stored) | 500 | Ba5Mg4Br18 | 31.716 | 3 | −87653.10524 | 2.6981 7.9893 |  |  |
| Our DFT code | r2scan (the frozen core as stored) | 500 | Ba5Mg4Br18 | 31.716 | 18 | −87857.26096 | 3.1639 8.0234 | 0.710 | 0.0258 |
| VASP | r2scan | 330 | Ba5Mg4Br18 | 31.716 | 18 | −444.89993 |  | 0.853 | 0.0886 |
| VASP | r2scan+rvv10 | 330 | Ba5Mg4Br18 | 31.716 | 18 | −439.64438 |  | 0.242 | 0.0861 |
| Our DFT code | r2scan | 500 | Ba5Mg4Br18 | 31.716 | 10 | −87857.25908 | 3.1686 8.0312 | 0.725 | 0.0233 |
| Our DFT code | r2scan | 500 | Ba5Mg4Br18 | 31.716 | 26 | −87857.25919 | 3.1686 8.0312 | 0.725 | 0.0232 |
| Our DFT code | r2scan | 500 | Ba5Mg4Br18 | 31.716 | 10 | −87857.25908 | 3.1686 8.0312 |  |  |

Its other runs
| Program | Run | Functional | Cutoff or basis | Atoms | k-mesh | Charge | Energy (eV) | Levels round the gap (eV) |
| --- | --- | --- | --- | --- | --- | --- | --- | --- |
| VASP | supercell | pbesol | 300 eV | 54 | one point |  | −202.98827 | 0.011 0.191 4.572 4.644 |
| VASP | supercell | pbesol | 300 eV | 54 | one point | -1 | −201.13288 | 0.024 0.139 4.580 4.796 |
| VASP | supercell | pbesol | 300 eV | 54 | one point | -1 | −200.64618 | 0.248 0.362 4.502 4.589 |
| VASP | supercell | pbesol | 300 eV | 54 | one point | -1 | −201.02707 | −0.017 0.067 4.562 4.696 |
| VASP | supercell | pbesol | 300 eV | 54 | one point | +1 | −201.12227 | −0.133 −0.089 −0.056 4.651 |
| VASP | supercell | pbesol | 300 eV | 54 | one point | +1 | −201.11076 | −0.112 −0.068 −0.039 4.663 |
| VASP | supercell | pbesol | 300 eV | 54 | one point | +1 | −201.12067 | −0.127 −0.082 −0.050 4.659 |
| VASP | supercell | pbesol | 300 eV | 54 | one point | +1 | −201.15259 | −0.168 −0.114 4.654 4.911; −0.105 −0.093 −0.049 0.021 |
| VASP | supercell | pbesol | 300 eV | 54 | one point |  | −201.20713 | −0.110 −0.066 4.623 4.875; −0.107 −0.047 0.012 4.625 |
| VASP | supercell | pbesol | 300 eV | 54 | one point |  | −201.20340 | −0.094 −0.043 4.620 4.868; −0.086 −0.019 0.037 4.622 |
| VASP | supercell | pbesol | 300 eV | 54 | one point |  | −201.20767 | −0.106 −0.066 4.624 4.872; −0.100 −0.048 0.022 4.626 |
| VASP | supercell | r2scan+rvv10 | 330 eV | 54 | one point |  | −879.30360 | −0.226 −0.027 4.965 5.143 |
| VASP | supercell | r2scan+rvv10 | 330 eV | 54 | one point | -1 | −875.42039 | −0.186 −0.079 4.989 5.124 |
| VASP | supercell | r2scan+rvv10 | 330 eV | 54 | one point | +1 | −875.03549 | −0.416 −0.357 5.075 5.216; −0.317 −0.299 −0.254 −0.194 |
| VASP | supercell | r2scan+rvv10 | 330 eV | 54 | one point |  | −875.28068 | −0.358 −0.295 5.042 5.189; −0.320 −0.266 −0.202 5.044 |
| VASP | supercell distorted for a carrier | pbesol | 300 eV | 54 | one point | -1 | −199.90384 | 0.637 1.858 4.553 4.707 |
| VASP | supercell distorted for a carrier | pbesol | 300 eV | 54 | one point | -1 | −199.99310 | 0.209 1.530 4.643 4.772 |
| VASP | supercell distorted for a carrier | pbesol | 300 eV | 54 | one point | -1 | −199.86145 | 0.871 1.726 4.579 4.725 |
| VASP | supercell distorted for a carrier | pbesol | 300 eV | 54 | one point | -1 | −200.06850 | 0.560 1.617 4.575 4.704 |
| VASP | supercell distorted for a carrier | pbesol | 300 eV | 54 | one point | -1 | −199.95574 | 0.976 1.974 4.526 4.679 |
| VASP | supercell distorted for a carrier | r2scan+rvv10 | 330 eV | 54 | one point | -1 | −874.20145 | 0.762 1.804 4.912 5.009 |
| VASP | supercell distorted for a carrier | r2scan+rvv10 | 330 eV | 54 | one point | -1 | −874.24647 | 0.442 1.600 4.921 5.047 |
| VASP | supercell | pbesol | 300 eV | 54 | one point | -1 | −201.13301 | 0.015 0.130 4.585 4.806 |
| VASP | supercell | pbesol | 300 eV | 54 | one point | -1 | −201.13411 | 0.020 0.136 4.583 4.798 |
| VASP | supercell | pbesol | 300 eV | 54 | one point |  | −202.98457 | 0.008 0.175 4.569 4.647 |
| VASP | supercell | hse06 | 330 eV | 54 | one point | -1 | −221.55692 | −0.660 −0.542 5.151 5.352 |
| VASP | supercell | hse06 | 330 eV | 54 | one point |  | −223.24656 | −0.688 −0.490 5.134 5.226 |
| VASP | supercell | hse06 | 330 eV | 54 | one point |  | −221.38648 | −0.758 −0.643 5.188 5.427; −0.753 −0.645 0.705 5.191 |
